# HSE06 under pressure for S1: Ba2AuF7

Its self-consistent runs, the preliminary ones and those for corrections included. Energies and band edges depend on the cutoff and k-points, and different programs and functionals share no zero. A gap that is reported also takes in k-points off these meshes
| Program | Functional | Cutoff (eV) | Cell | Å³/atom | k-points | Energy (eV) | Band edges on its mesh (eV) | Pressure (GPa) | Largest force (eV/Å) |
| --- | --- | --- | --- | --- | --- | --- | --- | --- | --- |
| Our DFT code | r2scan+rvv10 | 500 | Ba4Au2F14 | 16.204 | 39 | −61521.89322 | 4.6869 6.9644 | −0.041 | 0.0020 |
| Our DFT code | r2scan+rvv10 | 500 | Ba4Au2F14 | 16.367 | 39 | −61521.88662 | 4.5690 6.8533 | −0.466 | 0.0009 |
| Our DFT code | r2scan+rvv10 | 500 | Ba4Au2F14 | 16.367 | 39 | −61521.88474 | 4.5968 6.8542 | −0.524 | 0.0010 |
| Our DFT code | r2scan+rvv10 | 500 | Ba4Au2F14 | 16.367 | 39 | −61521.88342 | 4.5055 6.8498 | −0.531 | 0.0009 |
| Our DFT code | r2scan+rvv10 | 500 | Ba4Au2F14 | 16.204 | 39 | −61521.88701 | 4.6930 6.9651 | 0.028 | 0.0005 |
| Our DFT code | r2scan+rvv10 | 500 | Ba4Au2F14 | 15.883 | 39 | −61521.87513 | 4.9422 7.1918 | 0.960 | 0.0015 |
| Our DFT code | r2scan+rvv10 | 500 | Ba4Au2F14 | 16.532 | 39 | −61521.87322 | 4.4352 6.7424 | −0.920 | 0.0003 |
| Our DFT code | hse06 | 500 | Ba4Au2F14 | 16.204 | 13 | −61453.03897 | 3.6864 7.5046 |  |  |
| Our DFT code | r2scan+rvv10 | 500 | Ba4Au2F14 | 15.883 | 13 | −61521.87510 | 4.9379 7.2005 |  |  |
| Our DFT code | r2scan+rvv10 | 500 | Ba4Au2F14 | 16.204 | 13 | −61521.89322 | 4.6829 6.9718 |  |  |
| Our DFT code | r2scan+rvv10 | 500 | Ba4Au2F14 | 16.532 | 13 | −61521.87321 | 4.4313 6.7486 |  |  |
| Our DFT code | hse06 | 500 | Ba4Au2F14 | 15.883 | 13 | −61452.92337 | 3.9402 7.7677 |  |  |
| Our DFT code | hse06 | 500 | Ba4Au2F14 | 16.204 | 13 | −61453.04760 | 3.6864 7.5404 |  |  |
| Our DFT code | hse06 | 500 | Ba4Au2F14 | 16.532 | 13 | −61453.13403 | 3.4363 7.3183 |  |  |
